# A search for hops corrected by DFT for F1-1: Mg2SbP3O12

Its self-consistent runs
| Program | Functional | Cutoff (eV) | Cell | Å³/atom | k-points | Energy (eV) | Pressure (GPa) | Largest force (eV/Å) |
| --- | --- | --- | --- | --- | --- | --- | --- | --- |
| VASP | r2scan+rvv10 (charge -2) | 600 | Mg7Sb4P12O48 | 11.128 | 1 | −672.97579 | 3.948 | 1.7863 |
| VASP | r2scan+rvv10 (charge -2) | 600 | Mg7Sb4P12O48 | 11.128 | 1 | −673.06024 | 4.592 | 0.9988 |
| VASP | r2scan+rvv10 (charge -2) | 600 | Mg7Sb4P12O48 | 11.128 | 1 | −673.09451 | 4.502 | 0.1339 |
| VASP | r2scan+rvv10 (charge -2) | 600 | Mg7Sb4P12O48 | 11.128 | 1 | −670.37151 | 5.997 | 1.4165 |
| VASP | r2scan+rvv10 (charge -2) | 600 | Mg7Sb4P12O48 | 11.128 | 1 | −670.45942 | 6.617 | 0.6496 |
| VASP | r2scan+rvv10 (charge -2) | 600 | Mg7Sb4P12O48 | 11.128 | 1 | −670.49607 | 6.572 | 0.7059 |
| VASP | r2scan+rvv10 (charge -2) | 600 | Mg7Sb4P12O48 | 11.128 | 1 | −670.39613 | 6.100 | 1.3653 |
| VASP | r2scan+rvv10 (charge -2) | 600 | Mg7Sb4P12O48 | 11.128 | 1 | −670.48559 | 6.668 | 0.4457 |
| VASP | r2scan+rvv10 (charge -2) | 600 | Mg7Sb4P12O48 | 11.128 | 1 | −670.50304 | 6.822 | 0.1580 |
| VASP | r2scan+rvv10 (charge -2) | 600 | Mg7Sb4P12O48 | 11.128 | 1 | −670.53538 | 6.871 | 0.4455 |
| VASP | r2scan+rvv10 (charge -2) | 600 | Mg7Sb4P12O48 | 11.128 | 1 | −669.87346 | 6.139 | 3.5905 |
| VASP | r2scan+rvv10 (charge -2) | 600 | Mg7Sb4P12O48 | 11.128 | 1 | −670.13317 | 6.276 | 1.1870 |
| VASP | r2scan+rvv10 (charge -2) | 600 | Mg7Sb4P12O48 | 11.128 | 1 | −670.21395 | 6.707 | 0.2889 |
| VASP | r2scan+rvv10 (charge -2) | 600 | Mg7Sb4P12O48 | 11.128 | 1 | −670.22636 | 6.679 | 0.3752 |
